# Phonons of BaTiSi in DFT: Ba4Ti3Si3

Calculated with VASP (r²SCAN+rVV10) and phonopy.

## The displacements

| Run | Atom | Displacement (Å) | Energy above the undisplaced cell (meV) | Restoring force over displacement (eV/Å²) | Electronic steps |
| --- | --- | --- | --- | --- | --- |
| 1 | Si 1 | −0.0127 0.0000 −0.0154 | 0.95 | 7.034 | 19 |
| 2 | Ti 17 | −0.0127 0.0000 −0.0154 | 1.52 | 8.193 | 21 |
| 3 | Ba 33 | −0.0127 0.0000 −0.0154 | 0.06 | 2.739 | 20 |
| 4 | Si 1 | 0.0127 0.0000 0.0154 | 1.60 | 6.751 | 21 |
| 5 | Ti 17 | 0.0127 0.0000 0.0154 | 1.57 | 8.451 | 21 |
| 6 | Ba 33 | 0.0127 0.0000 0.0154 | 0.83 | 2.832 | 22 |

## The run that the report quotes

```
DAV:  15    -0.835459688711E+03   -0.40215E-04   -0.74565E-04  8688   0.131E-01    0.584E-02
DAV:  16    -0.835459706398E+03   -0.17686E-04   -0.37716E-04  7576   0.923E-02    0.426E-02
DAV:  17    -0.835459724253E+03   -0.17856E-04   -0.33189E-04  8432   0.787E-02    0.156E-02
DAV:  18    -0.835459736410E+03   -0.12157E-04   -0.13769E-04  7464   0.600E-02    0.111E-02
DAV:  19    -0.835459739235E+03   -0.28256E-05   -0.50797E-05  5784   0.332E-02    0.615E-03
DAV:  20    -0.835459741496E+03   -0.22606E-05   -0.24206E-05  4776   0.232E-02    0.470E-03
DAV:  21    -0.835459742561E+03   -0.10652E-05   -0.12574E-05  4320   0.176E-02
   1 F= -.83545974E+03 E0= -.83529823E+03  d E =-.323018E+00
```

```
  FREE ENERGIE OF THE ION-ELECTRON SYSTEM (eV)
  ---------------------------------------------------
  free  energy   TOTEN  =      -835.45974256 eV

  energy  without entropy=     -835.13672441  energy(sigma->0) =     -835.29823349
 POSITION                                       TOTAL-FORCE (eV/Angst)
 -----------------------------------------------------------------------------------
    -23.55530     -0.00000     -8.94352         0.009207      0.000000     -0.010133
    -19.27252     -0.00000     -8.94352         0.072324      0.000000      0.043466
    -14.98974     -0.00000     -8.94352        -0.000077     -0.000000     -0.006956
    -10.70695      0.00000     -8.94352         0.001165     -0.000000     -0.004207
    -14.98974     -4.28278     -8.94352        -0.000480      0.000363     -0.004283
    -19.27252      4.28278     -8.94352        -0.000086      0.001047     -0.004724
    -14.98974      4.28278     -8.94352        -0.000480     -0.000363     -0.004283
    -19.27252     -4.28278     -8.94352        -0.000086     -0.001047     -0.004724
     -4.28278      2.14139     -1.43243        -0.000421     -0.000036      0.005130
     -8.56556     -6.42417     -1.43243         0.002190     -0.000328      0.006368
    -12.84835      2.14139     -1.43243         0.001705     -0.029621      0.026416
     -8.56556      2.14139     -1.43243        -0.000394     -0.000223      0.006566
    -12.84835     -2.14139     -1.43243         0.001705      0.029621      0.026416
     -8.56556     -2.14139     -1.43243        -0.000394      0.000223      0.006566
     -4.28278     -2.14139     -1.43243        -0.000421      0.000036      0.005130
     -8.56556      6.42417     -1.43243         0.002190      0.000328      0.006368
    -21.40118     -0.00000    -10.36052        -0.109818     -0.000000     -0.128510
     -8.56556      0.00000      0.00000        -0.008598      0.000000      0.007552
     -4.28278      0.00000      0.00000        -0.001578     -0.000000     -0.000472
     -0.00000      0.00000      0.00000        -0.002020      0.000000      0.004063
     -4.28278     -4.28278      0.00000        -0.000769      0.000932      0.005733
     -8.56556      4.28278      0.00000         0.000495     -0.000421     -0.000235
     -4.28278      4.28278      0.00000        -0.000769     -0.000932      0.005733
     -8.56556     -4.28278      0.00000         0.000495      0.000421     -0.000235
     -6.42417     -6.42417      0.00000         0.009759     -0.002827     -0.002380
    -10.70695      2.14139      0.00000         0.004616      0.006433     -0.006146
     -6.42417      2.14139      0.00000         0.000283      0.000810      0.000817
     -2.14139      2.14139      0.00000        -0.000159      0.001039     -0.000150
     -6.42417     -2.14139      0.00000         0.000283     -0.000810      0.000817
     -2.14139     -2.14139      0.00000        -0.000159     -0.001039     -0.000150
     -6.42417      6.42417      0.00000         0.009759      0.002827     -0.002380
    -10.70695     -2.14139      0.00000         0.004616     -0.006433     -0.006146
     -6.42417      0.00000     -3.08680         0.000358      0.000000     -0.019671
    -19.27252     -0.00000     -3.08680        -0.000366      0.000000     -0.020152
    -14.98974     -0.00000     -3.08680         0.008793     -0.000000     -0.008885
    -10.70696      0.00000     -3.08680        -0.003145      0.000000     -0.016155
    -14.98974     -4.28278     -3.08680         0.001135      0.002197     -0.017875
    -10.70696     -4.28278     -3.08680        -0.000552      0.000859     -0.019448
    -14.98974      4.28278     -3.08680         0.001135     -0.002197     -0.017875
    -10.70696      4.28278     -3.08680        -0.000552     -0.000859     -0.019448
    -12.84835     -6.42417     -7.28914        -0.001365      0.005872      0.025771
    -17.13113      2.14139     -7.28914         0.002017     -0.000273      0.019872
    -12.84835      2.14139     -7.28914        -0.001079      0.001189      0.019294
     -8.56556      2.14139     -7.28914        -0.000018      0.001723      0.019305
    -12.84835     -2.14139     -7.28914        -0.001079     -0.001189      0.019294
     -8.56556     -2.14139     -7.28914        -0.000018     -0.001723      0.019305
    -12.84835      6.42417     -7.28914        -0.001365     -0.005872      0.025771
    -17.13113     -2.14139     -7.28914         0.002017      0.000273      0.019872
 -----------------------------------------------------------------------------------
    total drift:                               -0.000045      0.000000      0.000553
```

## Frequencies at the wave vectors that the supercell holds, in THz

(0.500, 0.500, 0.000): 1.58 1.58 2.38 2.38 2.47 2.47 2.55 2.55 4.76 4.76 5.50 5.50 9.07 9.07 9.28 9.28 9.97 9.97

(−0.250, 0.250, 0.500): 1.61 1.75 2.02 2.08 2.20 2.35 3.54 3.57 3.64 4.58 5.33 5.82 7.93 9.22 9.66 9.84 9.95 10.05

(0.500, 0.000, 0.000): 1.62 1.62 1.97 1.97 2.35 2.35 3.59 3.59 3.98 3.98 5.30 5.30 8.64 8.64 9.72 9.72 10.18 10.18
